# A search under pressure: K3Na7Li8Si6O3F36

DFT here is VASP in r²SCAN+rVV10.

K2SiF6 at 5 GPa, as DFT relaxed it:
P-3m1; a 5.302, b 5.302, c 4.340, α 90.0, β 90.0, γ 120.0
K 2d 0.667 0.333 0.699
Si 1a 0.000 0.000 0.000
F 6i 0.152 0.304 0.780
K has 12 F at 2.67–2.81 Å; Si has 6 F at 1.69 Å.

VASP's OSZICAR for K2SiF6 at 5 GPa, and the stress from its OUTCAR, to which the script adds a correction for the finite basis (the Pulay stress):
       N       E                     dE             d eps       ncg     rms          rms(c)
DAV:   1    -0.728329894688E+02   -0.72833E+02   -0.15041E+00  2864   0.144E+01    0.173E+00
DAV:   2    -0.728215255575E+02    0.11464E-01   -0.45572E-02  2800   0.202E+00    0.150E+00
DAV:   3    -0.728195181194E+02    0.20074E-02   -0.13701E-02  2992   0.750E-01    0.562E-01
DAV:   4    -0.728194260493E+02    0.92070E-04   -0.13049E-03  2960   0.454E-01    0.145E-01
DAV:   5    -0.728194248038E+02    0.12455E-05   -0.13331E-04  3040   0.776E-02    0.583E-02
DAV:   6    -0.728194333761E+02   -0.85723E-05   -0.31621E-05  2688   0.476E-02    0.204E-02
DAV:   7    -0.728194310210E+02    0.23551E-05   -0.35222E-06  1712   0.296E-02
   1 F= -.72819431E+02 E0= -.72819431E+02  d E =-.102008E-17
  in kB      46.90774    46.90774    46.55690     0.00000    -0.00000     0.00000
  external pressure =       46.79 kB  Pullay stress =        0.00 kB

LiF at 5 GPa, as DFT relaxed it:
Fm-3m; a 3.904, b 3.904, c 3.904, α 90.0, β 90.0, γ 90.0
Li 4a 0.000 0.000 0.000
F 4b 0.500 0.000 0.000
Li has 6 F at 1.95 Å.

VASP's OSZICAR for LiF at 5 GPa, and the stress from its OUTCAR, to which the script adds a correction for the finite basis (the Pulay stress):
       N       E                     dE             d eps       ncg     rms          rms(c)
DAV:   1    -0.132715644903E+02   -0.13272E+02   -0.26904E-01  3008   0.263E+00    0.937E-01
DAV:   2    -0.132700652828E+02    0.14992E-02   -0.83329E-03  4352   0.466E-01    0.479E-01
DAV:   3    -0.132702730567E+02   -0.20777E-03   -0.34696E-04  3248   0.772E-02    0.193E-01
DAV:   4    -0.132705314260E+02   -0.25837E-03   -0.66751E-05  4224   0.776E-02    0.620E-03
DAV:   5    -0.132705359013E+02   -0.44753E-05   -0.52219E-06  3504   0.114E-02    0.540E-03
DAV:   6    -0.132705350748E+02    0.82644E-06   -0.12027E-06  4256   0.720E-03    0.776E-04
DAV:   7    -0.132705355828E+02   -0.50791E-06   -0.12396E-08  2112   0.721E-04
   1 F= -.13270536E+02 E0= -.13270536E+02  d E =-.158690E-29
  in kB      45.96449    45.96449    45.96449     0.00000    -0.00000     0.00000
  external pressure =       45.96 kB  Pullay stress =        0.00 kB

SiO2 at 5 GPa, as DFT relaxed it:
P42/mnm; a 4.151, b 4.151, c 2.661, α 90.0, β 90.0, γ 90.0
Si 2a 0.000 0.000 0.000
O 4f 0.695 0.695 0.000
Si has 6 O at 1.75–1.79 Å.

VASP's OSZICAR for SiO2 at 5 GPa, and the stress from its OUTCAR, to which the script adds a correction for the finite basis (the Pulay stress):
       N       E                     dE             d eps       ncg     rms          rms(c)
DAV:   1    -0.581600851274E+02   -0.58160E+02   -0.76571E-01  3728   0.924E+00    0.198E+00
DAV:   2    -0.581396910204E+02    0.20394E-01   -0.60560E-02  5128   0.291E+00    0.190E+00
DAV:   3    -0.581382562220E+02    0.14348E-02   -0.99242E-03  5104   0.751E-01    0.909E-01
DAV:   4    -0.581382969056E+02   -0.40684E-04   -0.91680E-04  5176   0.436E-01    0.210E-01
DAV:   5    -0.581382723644E+02    0.24541E-04   -0.21932E-04  5176   0.116E-01    0.702E-02
DAV:   6    -0.581382798127E+02   -0.74482E-05   -0.14461E-05  4168   0.288E-02    0.107E-02
DAV:   7    -0.581382788654E+02    0.94726E-06   -0.14553E-06  2712   0.217E-02
   1 F= -.58138279E+02 E0= -.58138279E+02  d E =-.914845E-22
  in kB      47.31864    47.31864    47.20447     0.00000     0.00000     0.00000
  external pressure =       47.28 kB  Pullay stress =        0.00 kB

NaF at 5 GPa, as DFT relaxed it:
Fm-3m; a 4.452, b 4.452, c 4.452, α 90.0, β 90.0, γ 90.0
Na 4b 0.500 0.000 0.000
F 4a 0.000 0.000 0.000
Na has 6 F at 2.23 Å.

VASP's OSZICAR for NaF at 5 GPa, and the stress from its OUTCAR, to which the script adds a correction for the finite basis (the Pulay stress):
       N       E                     dE             d eps       ncg     rms          rms(c)
DAV:   1    -0.120717365257E+02   -0.12072E+02   -0.26909E-01  3024   0.308E+00    0.285E-01
DAV:   2    -0.120694207997E+02    0.23157E-02   -0.70133E-03  2640   0.693E-01    0.126E-01
DAV:   3    -0.120688523866E+02    0.56841E-03   -0.84709E-04  3152   0.311E-01    0.438E-02
DAV:   4    -0.120686830334E+02    0.16935E-03   -0.10420E-04  2720   0.976E-02    0.960E-03
DAV:   5    -0.120686090395E+02    0.73994E-04   -0.15701E-05  2848   0.407E-02    0.309E-03
DAV:   6    -0.120685949959E+02    0.14044E-04   -0.18925E-06  2896   0.111E-02    0.174E-03
DAV:   7    -0.120685929387E+02    0.20572E-05   -0.16288E-07  2768   0.311E-03    0.203E-04
DAV:   8    -0.120685937005E+02   -0.76177E-06   -0.29163E-09  1728   0.533E-04    0.385E-05
DAV:   9    -0.120685936539E+02    0.46551E-07   -0.70461E-10  1408   0.250E-04
   1 F= -.12068594E+02 E0= -.12068594E+02  d E =-.280933E-40
  in kB      46.73515    46.73515    46.73515    -0.00000     0.00000     0.00000
  external pressure =       46.74 kB  Pullay stress =        0.00 kB
